# A search under pressure: Sr3V5F26

DFT here is VASP in r²SCAN+rVV10.

P1 at 10 GPa, as DFT relaxed it:
P1; a 4.418, b 4.470, c 18.766, α 95.9, β 95.7, γ 97.2
Sr 0.165 0.869 0.221
Sr 0.268 0.956 0.748
Sr 0.205 0.911 0.987
V 0.638 0.333 0.342
V 0.789 0.490 0.628
V 0.686 0.390 0.104
V 0.739 0.433 0.867
V 0.713 0.912 0.485
F 0.394 0.209 0.885
F 0.524 0.510 0.783
F 0.610 0.733 0.158
F 0.888 0.308 0.186
F 0.006 0.382 0.708
F 0.721 0.007 0.283
F 0.955 0.354 0.951
F 0.486 0.477 0.022
F 0.298 0.097 0.353
F 0.852 0.177 0.420
F 0.015 0.703 0.477
F 0.460 0.251 0.641
F 0.759 0.047 0.050
F 0.130 0.725 0.617
F 0.709 0.817 0.687
F 0.412 0.121 0.492
F 0.417 0.438 0.262
F 0.965 0.571 0.328
F 0.650 0.772 0.921
F 0.043 0.620 0.088
F 0.329 0.162 0.121
F 0.827 0.095 0.813
F 0.084 0.656 0.849
F 0.922 0.182 0.565
F 0.575 0.648 0.550
F 0.505 0.641 0.405
Sr has 12 F at 2.47–2.70 Å; V has 6 F at 1.73–1.92 Å.

VASP's OSZICAR for P1 at 10 GPa, and the stress from its OUTCAR, to which the script adds a correction for the finite basis (the Pulay stress):
       N       E                     dE             d eps       ncg     rms          rms(c)
DAV:   1    -0.327886741370E+03   -0.32789E+03   -0.21428E-04 29552   0.114E-01    0.160E-02
DAV:   2    -0.327886742176E+03   -0.80608E-06   -0.91757E-06 16236   0.344E-02    0.154E-02
DAV:   3    -0.327886741947E+03    0.22847E-06   -0.38888E-06 14200   0.267E-02    0.110E-02
DAV:   4    -0.327886742262E+03   -0.31457E-06   -0.32731E-06 13900   0.206E-02    0.963E-03
DAV:   5    -0.327886742535E+03   -0.27317E-06   -0.37320E-06 12688   0.202E-02
   1 F= -.32788674E+03 E0= -.32788674E+03  d E =-.644343E-17  mag=     5.0000
  in kB      90.79080    91.38905    91.61397    -0.63342    -0.21639    -0.03939
  external pressure =       91.26 kB  Pullay stress =        0.00 kB

P2 at 10 GPa, as DFT relaxed it:
P1; a 6.928, b 6.947, c 8.088, α 83.0, β 68.9, γ 86.0
Sr 0.495 0.934 0.423
Sr 0.022 0.104 0.937
Sr 0.973 0.638 0.603
V 0.548 0.312 0.993
V 0.443 0.464 0.571
V 0.966 0.622 0.110
V 0.017 0.108 0.441
V 0.482 0.894 0.926
F 0.890 0.300 0.565
F 0.505 0.364 0.779
F 0.958 0.183 0.245
F 0.192 0.342 0.668
F 0.402 0.011 0.749
F 0.786 0.951 0.533
F 0.113 0.428 0.985
F 0.218 0.788 0.014
F 0.617 0.699 0.808
F 0.648 0.166 0.147
F 0.357 0.590 0.401
F 0.309 0.668 0.693
F 0.809 0.392 0.875
F 0.930 0.746 0.908
F 0.270 0.219 0.353
F 0.702 0.065 0.855
F 0.521 0.827 0.125
F 0.673 0.616 0.495
F 0.729 0.509 0.180
F 0.096 0.988 0.635
F 0.409 0.492 0.101
F 0.572 0.263 0.467
F 0.843 0.851 0.206
F 0.340 0.125 0.041
F 0.047 0.554 0.290
F 0.155 0.890 0.346
Sr has 12 F at 2.47–2.70 Å; V has 5 or 6 F at 1.66–2.02 Å, not counting longer bonds.

VASP's OSZICAR for P2 at 10 GPa, and the stress from its OUTCAR, to which the script adds a correction for the finite basis (the Pulay stress):
       N       E                     dE             d eps       ncg     rms          rms(c)
DAV:   1    -0.327466244417E+03   -0.32747E+03   -0.12082E-04 18016   0.106E-01    0.311E-02
DAV:   2    -0.327466240742E+03    0.36756E-05   -0.15551E-05 16096   0.509E-02    0.201E-02
DAV:   3    -0.327466240225E+03    0.51636E-06   -0.21883E-05 14792   0.296E-02    0.144E-02
DAV:   4    -0.327466240615E+03   -0.39022E-06   -0.52372E-06 13248   0.349E-02    0.153E-02
DAV:   5    -0.327466241547E+03   -0.93141E-06   -0.31226E-06 12376   0.211E-02
   1 F= -.32746624E+03 E0= -.32746621E+03  d E =-.696041E-04  mag=     5.0000
  in kB      91.32776    91.36420    91.29705    -0.02720    -0.03989    -0.14023
  external pressure =       91.33 kB  Pullay stress =        0.00 kB

P3 at 10 GPa, as DFT relaxed it:
P-1; a 5.718, b 5.889, c 11.444, α 83.2, β 78.7, γ 72.8
Sr 1h 0.500 0.500 0.500
Sr 2i 0.225 0.699 0.883
V 2i 0.770 0.834 0.616
V 1d 0.500 0.000 0.000
V 2i 0.957 0.366 0.763
F 2i 0.638 0.409 0.812
F 2i 0.747 0.570 0.290
F 2i 0.073 0.064 0.740
F 2i 0.870 0.475 0.607
F 2i 0.986 0.636 0.085
F 2i 0.290 0.160 0.532
F 2i 0.863 0.725 0.772
F 2i 0.477 0.768 0.672
F 2i 0.909 0.205 0.435
F 2i 0.657 0.137 0.640
F 2i 0.594 0.674 0.986
F 2i 0.437 0.034 0.852
F 2i 0.178 0.984 0.053
Sr has 12 F at 2.50–2.64 Å; V has 6 F at 1.74–2.03 Å.

VASP's OSZICAR for P3 at 10 GPa, and the stress from its OUTCAR, to which the script adds a correction for the finite basis (the Pulay stress):
       N       E                     dE             d eps       ncg     rms          rms(c)
DAV:   1     0.786504023505E+04    0.78650E+04   -0.13500E+05 15536   0.215E+03
DAV:   2     0.118263161805E+04   -0.66824E+04   -0.64150E+04 19246   0.121E+03
DAV:   3    -0.223438227463E+03   -0.14061E+04   -0.12821E+04 26368   0.589E+02
DAV:   4    -0.475457500568E+03   -0.25202E+03   -0.24274E+03 28120   0.319E+02
DAV:   5    -0.501822033946E+03   -0.26365E+02   -0.25916E+02 28480   0.969E+01
DAV:   6    -0.504866075749E+03   -0.30440E+01   -0.29823E+01 28200   0.387E+01    0.486E+01
DAV:   7    -0.343678496399E+03    0.16119E+03   -0.82725E+01 25888   0.777E+01    0.356E+01
DAV:   8    -0.330178849972E+03    0.13500E+02   -0.44337E+01 27248   0.456E+01    0.336E+01
DAV:   9    -0.328353177219E+03    0.18257E+01   -0.40667E+01 27664   0.367E+01    0.382E+01
DAV:  10    -0.328230686638E+03    0.12249E+00   -0.80072E+01 27200   0.350E+01    0.243E+01
DAV:  11    -0.327819471812E+03    0.41121E+00   -0.14153E+00 27376   0.157E+01    0.221E+01
DAV:  12    -0.327991120013E+03   -0.17165E+00   -0.51786E-01 27208   0.942E+00    0.186E+01
DAV:  13    -0.327122487772E+03    0.86863E+00   -0.49939E+00 26896   0.389E+01    0.116E+01
DAV:  14    -0.327047965167E+03    0.74523E-01   -0.12158E+00 27976   0.131E+01    0.102E+01
DAV:  15    -0.327386363398E+03   -0.33840E+00   -0.54680E-01 27256   0.819E+00    0.703E+00
DAV:  16    -0.327598637334E+03   -0.21227E+00   -0.25542E-01 27864   0.584E+00    0.525E+00
DAV:  17    -0.327579240721E+03    0.19397E-01   -0.25938E-01 27440   0.598E+00    0.279E+00
DAV:  18    -0.327600575287E+03   -0.21335E-01   -0.14391E-01 27848   0.518E+00    0.245E+00
DAV:  19    -0.327558226033E+03    0.42349E-01   -0.58042E-02 28280   0.303E+00    0.164E+00
DAV:  20    -0.327542999414E+03    0.15227E-01   -0.23011E-02 28016   0.206E+00    0.123E+00
DAV:  21    -0.327533787726E+03    0.92117E-02   -0.14870E-02 27336   0.165E+00    0.811E-01
DAV:  22    -0.327525490250E+03    0.82975E-02   -0.15344E-02 27080   0.174E+00    0.811E-01
DAV:  23    -0.327522991145E+03    0.24991E-02   -0.81643E-03 27464   0.124E+00    0.535E-01
DAV:  24    -0.327521940191E+03    0.10510E-02   -0.56305E-03 27872   0.559E-01    0.455E-01
DAV:  25    -0.327520386068E+03    0.15541E-02   -0.87958E-04 26456   0.423E-01    0.372E-01
DAV:  26    -0.327518247641E+03    0.21384E-02   -0.32112E-03 27072   0.817E-01    0.232E-01
DAV:  27    -0.327517934251E+03    0.31339E-03   -0.28712E-03 27288   0.501E-01    0.160E-01
DAV:  28    -0.327517800128E+03    0.13412E-03   -0.88644E-04 27064   0.433E-01    0.727E-02
DAV:  29    -0.327517821089E+03   -0.20961E-04   -0.65675E-04 27360   0.313E-01    0.621E-02
DAV:  30    -0.327517856806E+03   -0.35717E-04   -0.31900E-04 24448   0.147E-01    0.503E-02
DAV:  31    -0.327517852403E+03    0.44025E-05   -0.23134E-05 12064   0.620E-02
   1 F= -.32751785E+03 E0= -.32751785E+03  d E =-.295104E-20  mag=     4.9994
  in kB      90.54094    91.00696    90.51742     0.42494    -0.04828     0.14872
  external pressure =       90.69 kB  Pullay stress =        0.00 kB

S2 at 10 GPa, as DFT relaxed it:
P1; a 4.599, b 8.744, c 10.545, α 67.4, β 89.1, γ 78.4
Sr 0.065 0.275 0.529
Sr 0.929 0.509 0.873
Sr 0.017 0.038 0.162
V 0.353 0.854 0.883
V 0.492 0.366 0.211
V 0.698 0.877 0.548
V 0.494 0.246 0.821
V 0.506 0.666 0.351
F 0.306 0.228 0.977
F 0.649 0.694 0.983
F 0.571 0.867 0.217
F 0.378 0.045 0.490
F 0.152 0.874 0.023
F 0.619 0.227 0.669
F 0.946 0.679 0.624
F 0.113 0.347 0.728
F 0.827 0.211 0.925
F 0.302 0.492 0.046
F 0.880 0.934 0.391
F 0.539 0.802 0.730
F 0.715 0.254 0.368
F 0.079 0.762 0.840
F 0.179 0.055 0.759
F 0.139 0.734 0.276
F 0.599 0.002 0.904
F 0.473 0.473 0.787
F 0.152 0.403 0.290
F 0.406 0.473 0.474
F 0.891 0.998 0.602
F 0.859 0.574 0.440
F 0.432 0.767 0.481
F 0.833 0.338 0.113
F 0.434 0.164 0.218
F 0.603 0.560 0.226
Sr has 10 or 11 F at 2.35–2.84 Å; V has 6 F at 1.75–1.98 Å.

VASP's OSZICAR for S2 at 10 GPa, and the stress from its OUTCAR, to which the script adds a correction for the finite basis (the Pulay stress):
       N       E                     dE             d eps       ncg     rms          rms(c)
DAV:   1     0.776196364853E+04    0.77620E+04   -0.13450E+05 17832   0.211E+03
DAV:   2     0.120152005343E+04   -0.65604E+04   -0.62996E+04 22260   0.119E+03
DAV:   3    -0.215331309084E+03   -0.14169E+04   -0.12948E+04 30460   0.584E+02
DAV:   4    -0.475311702066E+03   -0.25998E+03   -0.25121E+03 32488   0.325E+02
DAV:   5    -0.502971555628E+03   -0.27660E+02   -0.27086E+02 32752   0.964E+01
DAV:   6    -0.506427121040E+03   -0.34556E+01   -0.33526E+01 32560   0.397E+01    0.512E+01
DAV:   7    -0.342762383050E+03    0.16366E+03   -0.11708E+02 29720   0.796E+01    0.365E+01
DAV:   8    -0.330652942802E+03    0.12109E+02   -0.40135E+01 31640   0.439E+01    0.352E+01
DAV:   9    -0.328404726198E+03    0.22482E+01   -0.10391E+02 31992   0.370E+01    0.319E+01
DAV:  10    -0.327406403714E+03    0.99832E+00   -0.36862E+01 31584   0.305E+01    0.269E+01
DAV:  11    -0.326299234301E+03    0.11072E+01   -0.11715E+00 30820   0.152E+01    0.225E+01
DAV:  12    -0.326467317711E+03   -0.16808E+00   -0.60171E+00 31648   0.833E+00    0.205E+01
DAV:  13    -0.326646606309E+03   -0.17929E+00   -0.50576E+00 32180   0.134E+01    0.196E+01
DAV:  14    -0.327888830889E+03   -0.12422E+01   -0.73042E+00 30560   0.157E+01    0.202E+01
DAV:  15    -0.327830576192E+03    0.58255E-01   -0.68857E-01 31404   0.689E+00    0.164E+01
DAV:  16    -0.326847483848E+03    0.98309E+00   -0.90080E-01 31664   0.128E+01    0.988E+00
DAV:  17    -0.326795981656E+03    0.51502E-01   -0.14415E+00 30902   0.626E+00    0.555E+00
DAV:  18    -0.326903789196E+03   -0.10781E+00   -0.10028E-01 30960   0.229E+00    0.560E+00
DAV:  19    -0.326988179044E+03   -0.84390E-01   -0.23809E-02 31824   0.191E+00    0.514E+00
DAV:  20    -0.327262880108E+03   -0.27470E+00   -0.32467E-01 31536   0.842E+00    0.371E+00
DAV:  21    -0.327315979608E+03   -0.53100E-01   -0.22701E-01 32144   0.468E+00    0.301E+00
DAV:  22    -0.327305779627E+03    0.10200E-01   -0.54081E-02 31992   0.337E+00    0.251E+00
DAV:  23    -0.327276737831E+03    0.29042E-01   -0.44610E-02 32328   0.299E+00    0.182E+00
DAV:  24    -0.327266616930E+03    0.10121E-01   -0.16853E-02 32192   0.172E+00    0.156E+00
DAV:  25    -0.327255169856E+03    0.11447E-01   -0.87977E-03 32360   0.116E+00    0.139E+00
DAV:  26    -0.327244139287E+03    0.11031E-01   -0.75401E-03 32104   0.129E+00    0.116E+00
DAV:  27    -0.327231483706E+03    0.12656E-01   -0.12461E-02 32232   0.176E+00    0.903E-01
DAV:  28    -0.327223882808E+03    0.76009E-02   -0.13159E-02 31320   0.170E+00    0.573E-01
DAV:  29    -0.327220541066E+03    0.33417E-02   -0.80413E-03 31552   0.115E+00    0.360E-01
DAV:  30    -0.327220179256E+03    0.36181E-03   -0.28025E-03 31608   0.371E-01    0.328E-01
DAV:  31    -0.327220125263E+03    0.53993E-04   -0.19367E-04 27152   0.126E-01    0.325E-01
DAV:  32    -0.327219303691E+03    0.82157E-03   -0.40583E-04 25720   0.250E-01    0.270E-01
DAV:  33    -0.327217804840E+03    0.14989E-02   -0.21026E-03 29568   0.641E-01    0.215E-01
DAV:  34    -0.327217878464E+03   -0.73624E-04   -0.14648E-03 32256   0.284E-01    0.186E-01
DAV:  35    -0.327217822861E+03    0.55603E-04   -0.28189E-04 29736   0.210E-01    0.155E-01
DAV:  36    -0.327217688136E+03    0.13472E-03   -0.66569E-05 17768   0.162E-01    0.140E-01
DAV:  37    -0.327217376662E+03    0.31147E-03   -0.20736E-04 21040   0.327E-01    0.934E-02
DAV:  38    -0.327217309041E+03    0.67620E-04   -0.70737E-04 29552   0.210E-01    0.632E-02
DAV:  39    -0.327217304643E+03    0.43988E-05   -0.11467E-04 23752   0.816E-02    0.557E-02
DAV:  40    -0.327217296731E+03    0.79116E-05   -0.10618E-05 11808   0.354E-02
   1 F= -.32721730E+03 E0= -.32721730E+03  d E =-.300057E-18  mag=     5.0000
  in kB      91.36408    91.13811    91.45090     0.48243     0.15807    -0.18999
  external pressure =       91.32 kB  Pullay stress =        0.00 kB

VF4 at 10 GPa, as DFT relaxed it:
I4/mmm; a 3.771, b 3.771, c 7.068, α 90.0, β 90.0, γ 90.0
V 2a 0.000 0.000 0.000
F 4e 0.000 0.000 0.756
F 4c 0.000 0.500 0.000
V has 6 F at 1.73–1.89 Å.

VASP's OSZICAR for VF4 at 10 GPa, and the stress from its OUTCAR, to which the script adds a correction for the finite basis (the Pulay stress):
       N       E                     dE             d eps       ncg     rms          rms(c)
DAV:   1     0.664026827164E+03    0.66403E+03   -0.24502E+04  8656   0.166E+03
DAV:   2    -0.110915291935E+02   -0.67512E+03   -0.59349E+03  8576   0.847E+02
DAV:   3    -0.683505430327E+02   -0.57259E+02   -0.55786E+02  9896   0.260E+02
DAV:   4    -0.702443927678E+02   -0.18938E+01   -0.18843E+01  9976   0.528E+01
DAV:   5    -0.702967570547E+02   -0.52364E-01   -0.52319E-01  8404   0.827E+00
DAV:   6    -0.703037616377E+02   -0.70046E-02   -0.70040E-02 10576   0.383E+00    0.201E+01
DAV:   7    -0.451076212468E+02    0.25196E+02   -0.53006E+00  8392   0.607E+01    0.134E+01
DAV:   8    -0.440460024396E+02    0.10616E+01   -0.20188E+01 10728   0.871E+01    0.154E+01
DAV:   9    -0.425359354608E+02    0.15101E+01   -0.63429E+00 10384   0.706E+01    0.907E+00
DAV:  10    -0.424019002399E+02    0.13404E+00   -0.24906E-01 10132   0.865E+00    0.765E+00
DAV:  11    -0.424801374257E+02   -0.78237E-01   -0.13773E-01  9644   0.682E+00    0.389E+00
DAV:  12    -0.424893578488E+02   -0.92204E-02   -0.90446E-02  9720   0.555E+00    0.119E+00
DAV:  13    -0.424767391517E+02    0.12619E-01   -0.66446E-02 10204   0.715E+00    0.417E-01
DAV:  14    -0.424759798397E+02    0.75931E-03   -0.52842E-03 10176   0.118E+00    0.188E-01
DAV:  15    -0.424755877058E+02    0.39213E-03   -0.17711E-03 10128   0.985E-01    0.817E-02
DAV:  16    -0.424757722158E+02   -0.18451E-03   -0.31880E-04  9864   0.417E-01    0.115E-01
DAV:  17    -0.424755811488E+02    0.19107E-03   -0.26227E-04 10536   0.403E-01    0.245E-02
DAV:  18    -0.424755730476E+02    0.81012E-05   -0.28631E-05 10496   0.844E-02    0.115E-02
DAV:  19    -0.424755717556E+02    0.12920E-05   -0.75923E-06  8248   0.769E-02
   1 F= -.42475572E+02 E0= -.42475572E+02  d E =-.895618E-25  mag=     1.0000
  in kB      89.14825    89.14825    89.02928     0.00000     0.00000     0.00000
  external pressure =       89.11 kB  Pullay stress =        0.00 kB

SrVF6 at 10 GPa, as DFT relaxed it:
P-1; a 4.403, b 4.448, c 4.566, α 97.6, β 97.8, γ 98.6
Sr 1h 0.500 0.500 0.500
V 1a 0.000 0.000 0.000
F 2i 0.653 0.776 0.072
F 2i 0.070 0.651 0.772
F 2i 0.229 0.933 0.347
Sr has 12 F at 2.52–2.68 Å; V has 6 F at 1.79–1.84 Å.

VASP's OSZICAR for SrVF6 at 10 GPa, and the stress from its OUTCAR, to which the script adds a correction for the finite basis (the Pulay stress):
       N       E                     dE             d eps       ncg     rms          rms(c)
DAV:   1     0.123140989703E+04    0.12314E+04   -0.36025E+04 16894   0.191E+03
DAV:   2     0.453218565423E+02   -0.11861E+04   -0.10811E+04 21602   0.106E+03
DAV:   3    -0.115036554579E+03   -0.16036E+03   -0.15615E+03 26000   0.382E+02
DAV:   4    -0.121517289278E+03   -0.64807E+01   -0.64160E+01 25066   0.840E+01
DAV:   5    -0.121758161966E+03   -0.24087E+00   -0.23790E+00 21532   0.147E+01
DAV:   6    -0.121785495137E+03   -0.27333E-01   -0.27260E-01 24238   0.559E+00    0.226E+01
DAV:   7    -0.843666149398E+02    0.37419E+02   -0.13750E+01 23406   0.616E+01    0.146E+01
DAV:   8    -0.819142155973E+02    0.24524E+01   -0.20888E+01 26312   0.813E+01    0.146E+01
DAV:   9    -0.810783373707E+02    0.83588E+00   -0.24605E+00 26336   0.483E+01    0.994E+00
DAV:  10    -0.813755420157E+02   -0.29720E+00   -0.53289E-01 26824   0.209E+01    0.891E+00
DAV:  11    -0.811717544162E+02    0.20379E+00   -0.16945E+00 25776   0.429E+01    0.366E+00
DAV:  12    -0.810409724815E+02    0.13078E+00   -0.20908E-01 27080   0.804E+00    0.164E+00
DAV:  13    -0.810405540765E+02    0.41841E-03   -0.18087E-01 26242   0.965E+00    0.144E+00
DAV:  14    -0.810276130532E+02    0.12941E-01   -0.75293E-02 26776   0.591E+00    0.906E-01
DAV:  15    -0.810283826680E+02   -0.76961E-03   -0.69253E-03 27106   0.909E-01    0.687E-01
DAV:  16    -0.810291205994E+02   -0.73793E-03   -0.11450E-02 26580   0.207E+00    0.363E-01
DAV:  17    -0.810299741655E+02   -0.85357E-03   -0.38140E-03 27186   0.780E-01    0.324E-01
DAV:  18    -0.810301291786E+02   -0.15501E-03   -0.38060E-04 24468   0.271E-01    0.192E-01
DAV:  19    -0.810296445590E+02    0.48462E-03   -0.46814E-04 26608   0.596E-01    0.966E-02
DAV:  20    -0.810295989791E+02    0.45580E-04   -0.17439E-04 25946   0.297E-01    0.212E-02
DAV:  21    -0.810295969477E+02    0.20314E-05   -0.96206E-06 16210   0.574E-02
   1 F= -.81029597E+02 E0= -.81029597E+02  d E =-.100688E-15  mag=     1.0000
  in kB      91.12766    90.65599    90.04725     0.32127    -0.51494    -0.56046
  external pressure =       90.61 kB  Pullay stress =        0.00 kB

Further known sources of error: forms, sites, paths or phases that the search missed.
